# Phonons of CdSe in DFT: SrEuCdSe3O9

Calculated with VASP (r²SCAN+rVV10) and phonopy.

## The displacements

| Run | Atom | Displacement (Å) | Energy above the undisplaced cell (meV) | Restoring force over displacement (eV/Å²) | Electronic steps |
| --- | --- | --- | --- | --- | --- |
| 1 | Se 1 | 0.0077 0.0134 0.0126 | 1.52 | 7.328 | 10 |
| 2 | Se 1 | 0.0126 −0.0073 0.0137 | 1.52 | 7.252 | 10 |
| 3 | Cd 17 | 0.0077 0.0134 0.0126 | 1.02 | 5.372 | 10 |
| 4 | Cd 17 | 0.0126 −0.0073 0.0137 | 1.01 | 5.322 | 10 |
| 5 | Se 1 | −0.0077 −0.0134 −0.0126 | 1.38 | 7.187 | 10 |
| 6 | Se 1 | −0.0126 0.0073 −0.0137 | 1.38 | 7.273 | 10 |
| 7 | Cd 17 | −0.0077 −0.0134 −0.0126 | 1.15 | 5.503 | 10 |
| 8 | Cd 17 | −0.0126 0.0073 −0.0137 | 1.15 | 5.536 | 8 |

## The run that the report quotes

```
DAV:   4    -0.565786486080E+03   -0.34347E-02   -0.10081E-02  3216   0.278E-01    0.182E-01
DAV:   5    -0.565786811873E+03   -0.32579E-03   -0.94736E-04  2800   0.856E-02    0.345E-02
DAV:   6    -0.565786812828E+03   -0.95562E-06   -0.11230E-04  2848   0.380E-02    0.240E-02
DAV:   7    -0.565786841345E+03   -0.28517E-04   -0.18750E-05  2792   0.110E-02    0.495E-03
DAV:   8    -0.565786839634E+03    0.17109E-05   -0.28187E-06  1752   0.550E-03    0.355E-03
DAV:   9    -0.565786836977E+03    0.26574E-05   -0.68156E-07  1328   0.351E-03    0.429E-04
DAV:  10    -0.565786836216E+03    0.76059E-06   -0.32075E-07  1320   0.259E-03
   1 F= -.56578684E+03 E0= -.56578684E+03  d E =-.334498E-15
```

```
  FREE ENERGIE OF THE ION-ELECTRON SYSTEM (eV)
  ---------------------------------------------------
  free  energy   TOTEN  =      -565.78683622 eV

  energy  without entropy=     -565.78683622  energy(sigma->0) =     -565.78683622
 POSITION                                       TOTAL-FORCE (eV/Angst)
 -----------------------------------------------------------------------------------
      8.62551     -2.48633     -0.88797         0.090768     -0.052405      0.095853
      6.47859      1.24680      6.17037        -0.007525     -0.000301     -0.005029
     10.79764      1.24680      6.17037        -0.002196      0.000266     -0.005455
     10.79765     -6.23402     -0.87426        -0.003502      0.006668     -0.005029
      6.47859      1.24680     -0.87426        -0.003988      0.006897     -0.004536
      4.31906      4.98722      6.17037        -0.001328      0.001768     -0.005455
      4.31906     -2.49361     -0.87426        -0.007967      0.000006     -0.004536
      8.63812     -2.49361      6.17037        -0.001042      0.000602     -0.005495
     12.95717     -4.98722      2.64805        -0.005160      0.002979     -0.014369
      4.31905      2.49361      2.64805         0.002539      0.000248     -0.007681
      8.63811      2.49361      2.64805         0.000284     -0.000571     -0.004622
      8.63811     -4.98722     -4.39657         0.001055     -0.002323     -0.007681
     10.79764     -1.24680      2.64805        -0.003788     -0.002865     -0.011762
      8.63811      2.49361      9.69268         0.000636      0.000039     -0.004622
      8.63811     -4.98722      2.64805         0.000587      0.004713     -0.011762
      6.47858     -1.24680      2.64805         0.001431     -0.000826     -0.006340
      8.63812     -2.49361     -3.52257        -0.001530      0.000883     -0.047636
      6.47859      1.24680      3.52205        -0.000770      0.001357      0.003042
     10.79764      1.24680      3.52205         0.000325      0.002980      0.004978
      4.31906     -2.49361      3.52205        -0.001560     -0.000012      0.003042
     12.95717     -2.49361      3.52205         0.001560     -0.003056      0.005800
     10.79764      1.24680     10.56668        -0.002419     -0.001771      0.004978
      4.31906     -2.49361     -3.52257         0.003426      0.000177      0.005800
      8.63812     -2.49361      3.52205        -0.001013      0.000585      0.006137
      6.47858     -1.24680     -0.00026        -0.028688      0.016563      0.015093
     10.79764     -1.24680     -0.00026        -0.034382     -0.018976     -0.010250
      8.63811      2.49361      7.04437         0.001518      0.002421      0.004340
      8.63811     -4.98722     -0.00026        -0.000757      0.039264     -0.010250
     10.79764     -1.24680      7.04437         0.002335     -0.000784      0.005183
      8.63811      2.49361     -0.00026        -0.001337     -0.002525      0.004340
      2.15953     -1.24680     -0.00026         0.001847     -0.001630      0.005183
      6.47858     -1.24680      7.04437         0.000643     -0.000371      0.008746
 -----------------------------------------------------------------------------------
    total drift:                               -0.000010      0.000002     -0.000480
```

## Frequencies at the wave vectors that the supercell holds, in THz

(0.500, 0.500, 0.000): 0.93 1.19 1.50 1.64 3.39 3.97 5.12 5.25 5.26 5.49 5.58 5.82

(−0.125, 0.375, −0.500): 1.21 1.21 1.38 1.38 3.38 3.38 5.26 5.26 5.41 5.41 5.70 5.70

(0.250, 0.250, −0.000): 1.41 1.45 1.61 1.73 3.15 3.84 4.96 5.23 5.46 5.49 5.71 5.82

Further known sources of error: the electrons' incomplete convergence; the phonons' missing dipole–dipole term.
